# A search for the first reaction for F1-1: AcV9Sn2

Its self-consistent runs, the preliminary ones and those for corrections included. Energies and band edges depend on the cutoff and k-points, and different programs and functionals share no zero
| Program | Functional | Cutoff (eV) | Cell | Å³/atom | k-points | Energy (eV) | Pressure (GPa) | Largest force (eV/Å) |
| --- | --- | --- | --- | --- | --- | --- | --- | --- |
| VASP | r2scan+rvv10 (spin) | 500 | Ac8Sn6 | 37.606 | 3 | −704.51500 |  | 0.1273 |
| VASP | r2scan+rvv10 | 600 | Ac8Sn6 | 37.617 | 4 | −704.68203 | 0.070 | 0.0132 |
| VASP | r2scan+rvv10 (spin) | 500 | Ac8Sn6 | 37.617 | 8 | −704.67000 |  | 0.0037 |
| VASP | r2scan+rvv10 | 500 | Ac8Sn6 | 37.617 | 8 | −704.67000 |  | 0.0048 |
| VASP | r2scan+rvv10 | 600 | Ac8Sn6 | 37.617 | 10 | −704.69534 | 0.110 | 0.0041 |
| VASP | r2scan+rvv10 (spin) | 500 | V6Sn2 | 15.079 | 8 | −144.33254 |  | 0.0000 |
| VASP | r2scan+rvv10 (spin) | 600 | V6Sn2 | 14.899 | 8 | −144.42422 | 0.236 | 0.0000 |
| VASP | r2scan+rvv10 | 500 | V6Sn2 | 14.899 | 19 | −144.35977 |  | 0.0000 |
| VASP | r2scan+rvv10 (spin) | 500 | V6Sn2 | 14.899 | 19 | −144.36343 |  | 0.0000 |
| VASP | r2scan+rvv10 (spin) | 500 | V6Sn2 | 14.899 | 35 | −144.37693 |  | 0.2932 |
| VASP | r2scan+rvv10 (spin) | 500 | V6Sn2 | 14.899 | 39 | −144.36349 |  | 0.0001 |
| VASP | r2scan+rvv10 (spin) | 500 | V12Sn4 | 14.899 | 24 | −288.70995 |  | 0.0297 |
| VASP | r2scan+rvv10 (spin) | 600 | V6Sn2 | 14.899 | 58 | −144.45953 | 0.385 | 0.0706 |
| VASP | r2scan+rvv10 (spin) | 600 | V6Sn2 | 14.899 | 58 | −144.46414 | 1.761 | 0.1404 |
| VASP | r2scan+rvv10 (spin) | 500 | Ac6Sn10 | 32.275 | 7 | −665.34091 |  | 0.1778 |
| VASP | r2scan+rvv10 | 600 | Ac6Sn10 | 31.615 | 8 | −665.42763 | 0.001 | 0.0221 |
| VASP | r2scan+rvv10 (spin) | 500 | Ac6Sn10 | 31.615 | 15 | −665.32729 |  | 0.0685 |
| VASP | r2scan+rvv10 | 500 | Ac6Sn10 | 31.615 | 15 | −665.32730 |  | 0.0717 |
| VASP | r2scan+rvv10 | 600 | Ac6Sn10 | 31.615 | 24 | −665.37135 | 0.133 | 0.0768 |
| VASP | r2scan+rvv10 (spin) | 500 | Ac2O3 | 17.922 | 12 | −172.20090 |  | 0.0735 |
| VASP | r2scan+rvv10 | 600 | Ac2O3 | 18.143 | 7 | −172.20739 | −0.000 | 0.0019 |
| VASP | r2scan+rvv10 | 600 | Ac2O3 | 18.143 | 38 | −172.20853 | −0.007 | 0.0018 |
| VASP | r2scan+rvv10 (spin) | 500 | Ac2Sn1O2 | 25.651 | 12 | −185.96894 |  | 0.0822 |
| VASP | r2scan+rvv10 | 600 | Ac2Sn1O2 | 25.974 | 12 | −186.03077 | −0.022 | 0.0004 |
| VASP | r2scan+rvv10 (spin) | 500 | Ac2Sn1O2 | 25.974 | 30 | −186.05196 |  | 0.0032 |
| VASP | r2scan+rvv10 | 500 | Ac2Sn1O2 | 25.974 | 30 | −186.05196 |  | 0.0041 |
| VASP | r2scan+rvv10 | 600 | Ac2Sn1O2 | 25.974 | 48 | −186.06352 | 0.016 | 0.0251 |
| VASP | r2scan+rvv10 (spin) | 500 | Ac6Sn8 | 34.195 | 6 | −616.00791 |  | 0.2539 |
| VASP | r2scan+rvv10 | 600 | Ac6Sn8 | 33.787 | 9 | −616.14610 | −0.002 | 0.0021 |
| VASP | r2scan+rvv10 (spin) | 500 | Ac6Sn8 | 33.787 | 20 | −616.04106 |  | 0.0529 |
| VASP | r2scan+rvv10 | 500 | Ac6Sn8 | 33.787 | 20 | −616.04106 |  | 0.0527 |
| VASP | r2scan+rvv10 | 600 | Ac6Sn8 | 33.787 | 32 | −616.06499 | 0.038 | 0.0425 |
| VASP | r2scan+rvv10 (spin) | 500 | Ac2Sn2O2 | 25.063 | 9 | −210.65463 |  | 0.0980 |
| VASP | r2scan+rvv10 (spin) | 600 | Ac2Sn2O2 | 25.233 | 12 | −210.85830 | −0.042 | 0.0115 |
| VASP | r2scan+rvv10 (spin) | 600 | Ac2Sn2O2 | 25.231 | 12 | −210.85830 | −0.039 | 0.0109 |
| VASP | r2scan+rvv10 (spin) | 500 | Ac2Sn2O2 | 25.233 | 30 | −210.86399 |  | 0.0335 |
| VASP | r2scan+rvv10 | 500 | Ac2Sn2O2 | 25.233 | 30 | −210.86399 |  | 0.0354 |
| VASP | r2scan+rvv10 | 600 | Ac2Sn2O2 | 25.233 | 40 | −210.87915 | −0.076 | 0.0385 |
